# A search for the first reaction for TiF4: YbTi6CoSbAuF36

Its self-consistent runs, the preliminary ones and those for corrections included. Energies and band edges depend on the cutoff and k-points, and different programs and functionals share no zero
| Program | Functional | Cutoff (eV) | Cell | Å³/atom | k-points | Energy (eV) | Pressure (GPa) | Largest force (eV/Å) |
| --- | --- | --- | --- | --- | --- | --- | --- | --- |
| VASP | r2scan+rvv10 (spin) | 500 | Ti2F12 | 26.508 | 8 | −93.53260 |  | 0.0887 |
| VASP | r2scan+rvv10 | 600 | Ti2F12 | 14.297 | 6 | −95.79787 | 0.063 | 0.8314 |
| VASP | r2scan+rvv10 | 600 | Ti2F12 | 14.869 | 9 | −98.67191 | 0.433 | 0.1206 |
| VASP | r2scan+rvv10 | 600 | Ti2F12 | 15.516 | 9 | −98.69675 | −0.039 | 0.0225 |
| VASP | r2scan+rvv10 | 600 | Ti2F12 | 15.462 | 9 | −98.69720 | 0.001 | 0.0059 |
| VASP | r2scan+rvv10 | 600 | Ti2F12 | 15.462 | 32 | −98.69636 | 0.024 | 0.0048 |
| VASP | r2scan+rvv10 (spin) | 500 | Ti2F6 | 14.868 | 26 | −75.90422 |  | 0.2514 |
| VASP | r2scan+rvv10 (spin) | 600 | Ti2F6 | 13.016 | 36 | −76.06637 | 0.005 | 0.0083 |
| VASP | r2scan+rvv10 (spin) | 600 | Ti2F6 | 12.926 | 26 | −76.06717 | 0.030 | 0.0060 |
| VASP | r2scan+rvv10 (spin) | 600 | Ti2F6 | 12.926 | 112 | −76.06734 | 0.104 | 0.0050 |
| VASP | r2scan+rvv10 | 500 | Ti2F6 | 12.926 | 51 | −75.18112 |  | 0.5195 |
| VASP | r2scan+rvv10 (spin) | 500 | Ti2F6 | 12.926 | 51 | −76.05816 |  | 0.0174 |
| VASP | r2scan+rvv10 (spin) | 500 | Ti2F6 | 12.926 | 51 | −76.00047 |  | 0.0860 |
| VASP | r2scan+rvv10 (spin) | 500 | Ti4F12 | 12.926 | 21 | −152.07507 |  | 0.0670 |
| VASP | r2scan+rvv10 (spin) | 500 | Ti2F6 | 12.926 | 42 | −76.05929 |  | 0.0206 |
| VASP | r2scan+rvv10 (spin) | 500 | Ti4F12 | 12.926 | 21 | −152.07979 |  | 0.0472 |
| VASP | r2scan+rvv10 (spin) | 600 | Ti4F12 | 12.865 | 14 | −152.08149 | −0.017 | 0.0161 |
| VASP | r2scan+rvv10 (spin) | 500 | Ti2F6 | 14.868 | 63 | −75.99442 |  | 0.0443 |
| VASP | r2scan+rvv10 (spin) | 500 | Ti2F6 | 14.868 | 63 | −75.91465 |  | 0.1487 |
| VASP | r2scan+rvv10 (spin) | 500 | Ti4F12 | 14.868 | 37 | −151.93483 |  | 0.0987 |
| VASP | r2scan+rvv10 (spin) | 500 | Ti2F6 | 14.868 | 74 | −75.99505 |  | 0.0433 |
| VASP | r2scan+rvv10 (spin) | 500 | Al10O16 | 9.125 | 8 | −240.58110 |  | 0.3450 |
| VASP | r2scan+rvv10 (spin) | 600 | Al10O16 | 9.067 | 8 | −240.60409 | 0.070 | 0.0062 |
| VASP | r2scan+rvv10 | 500 | Al10O16 | 9.067 | 10 | −240.20854 |  | 0.4591 |
| VASP | r2scan+rvv10 (spin) | 500 | Al10O16 | 9.067 | 10 | −240.61187 |  | 0.0062 |
| VASP | r2scan+rvv10 (spin) | 500 | Al10O16 | 9.067 | 10 | −240.59540 |  | 0.0713 |
| VASP | r2scan+rvv10 (spin) | 500 | Al10O16 | 9.067 | 18 | −240.59589 |  | 0.0715 |
| VASP | r2scan+rvv10 (spin) | 600 | Al10O16 | 9.067 | 24 | −240.60616 | 0.078 | 0.0064 |
| VASP | r2scan+rvv10 (spin) | 500 | Al4O6 | 8.514 | 13 | −95.09788 |  | 0.0292 |
| VASP | r2scan+rvv10 | 600 | Al4O6 | 8.441 | 10 | −95.10422 | 0.030 | 0.0027 |
| VASP | r2scan+rvv10 | 600 | Al4O6 | 8.441 | 32 | −95.10554 | 0.064 | 0.0028 |
| VASP | r2scan+rvv10 (spin) | 500 | Al4O6 | 9.364 | 20 | −94.79500 |  | 0.0631 |
| VASP | r2scan+rvv10 | 600 | Al4O6 | 9.300 | 13 | −94.79479 | 0.026 | 0.0050 |
| VASP | r2scan+rvv10 | 600 | Al4O6 | 9.300 | 69 | −94.79678 | 0.013 | 0.0050 |
| VASP | r2scan+rvv10 (spin) | 500 | Al16O24 | 8.998 | 8 | −379.15759 |  | 0.0680 |
| VASP | r2scan+rvv10 | 600 | Al16O24 | 8.921 | 6 | −379.18509 | −0.020 | 0.0148 |
| VASP | r2scan+rvv10 | 600 | Al16O24 | 8.921 | 18 | −379.18873 | 0.034 | 0.0150 |
| VASP | r2scan+rvv10 (spin) | 500 | Al2F6 | 10.828 | 13 | −61.48663 |  | 0.0070 |
| VASP | r2scan+rvv10 | 600 | Al2F6 | 10.349 | 10 | −61.48807 | 0.080 | 0.0012 |
| VASP | r2scan+rvv10 | 600 | Al2F6 | 10.349 | 40 | −61.48835 | 0.126 | 0.0000 |
| VASP | r2scan+rvv10 (spin) | 500 | Ti3O3F6 | 13.819 | 7 | −121.97494 |  | 0.0519 |
| VASP | r2scan+rvv10 | 600 | Ti3O3F6 | 13.653 | 6 | −121.99402 | −0.101 | 0.0260 |
| VASP | r2scan+rvv10 | 600 | Ti3O3F6 | 13.653 | 24 | −121.99639 | −0.105 | 0.0268 |
| VASP | r2scan+rvv10 (spin) | 500 | F8Ti2 | 12.871 | 9 | −88.83157 |  | 0.1337 |
| VASP | r2scan+rvv10 | 600 | F8Ti2 | 12.195 | 9 | −88.89187 | 0.122 | 0.0317 |
| VASP | r2scan+rvv10 | 600 | F8Ti2 | 12.195 | 30 | −88.89255 | 0.163 | 0.0321 |
